# Phonons of S4 in DFT: Cr2Se2O7

Calculated with VASP (r²SCAN+rVV10) and phonopy.

## The displacements

| Run | Atom | Displacement (Å) | Energy above the undisplaced cell (meV) | Restoring force over displacement (eV/Å²) | Electronic steps |
| --- | --- | --- | --- | --- | --- |
| 1 | O 1 | −0.0105 0.0058 0.0160 | 4.58 | 20.063 | 20 |
| 2 | O 1 | −0.0078 0.0096 −0.0158 | 3.19 | 12.684 | 20 |
| 3 | O 1 | −0.0137 −0.0146 0.0000 | 1.88 | 6.649 | 20 |
| 4 | O 7 | −0.0105 0.0058 0.0160 | 2.50 | 10.051 | 20 |
| 5 | O 7 | −0.0078 0.0096 −0.0158 | 2.04 | 10.345 | 20 |
| 6 | O 7 | −0.0137 −0.0146 0.0000 | 5.38 | 22.001 | 20 |
| 7 | O 13 | −0.0105 0.0058 0.0160 | 5.57 | 25.676 | 20 |
| 8 | O 13 | −0.0078 0.0096 −0.0158 | 2.93 | 12.157 | 20 |
| 9 | O 13 | −0.0137 −0.0146 0.0000 | 2.20 | 8.605 | 20 |
| 10 | O 19 | −0.0105 0.0058 0.0160 | 1.85 | 6.654 | 20 |
| 11 | O 19 | −0.0078 0.0096 −0.0158 | 6.50 | 29.690 | 20 |
| 12 | O 19 | −0.0137 −0.0146 0.0000 | 3.42 | 11.347 | 20 |
| 13 | O 22 | −0.0105 0.0058 0.0160 | 4.09 | 16.259 | 20 |
| 14 | O 22 | −0.0078 0.0096 −0.0158 | 3.49 | 15.494 | 20 |
| 15 | O 22 | −0.0137 −0.0146 0.0000 | 4.39 | 19.790 | 20 |
| 16 | O 25 | −0.0105 0.0058 0.0160 | 2.88 | 12.508 | 20 |
| 17 | O 25 | −0.0078 0.0096 −0.0158 | 3.31 | 14.783 | 20 |
| 18 | O 25 | −0.0137 −0.0146 0.0000 | 3.74 | 15.855 | 20 |
| 19 | O 28 | −0.0105 0.0058 0.0160 | 2.67 | 10.426 | 20 |
| 20 | O 28 | −0.0078 0.0096 −0.0158 | 2.00 | 8.896 | 20 |
| 21 | O 28 | −0.0137 −0.0146 0.0000 | 6.17 | 28.363 | 20 |
| 22 | Cr 43 | −0.0105 0.0058 0.0160 | 5.42 | 23.542 | 20 |
| 23 | Cr 43 | −0.0078 0.0096 −0.0158 | 5.18 | 23.046 | 20 |
| 24 | Cr 43 | −0.0137 −0.0146 0.0000 | 4.99 | 21.597 | 20 |
| 25 | Cr 46 | −0.0105 0.0058 0.0160 | 4.98 | 21.578 | 20 |
| 26 | Cr 46 | −0.0078 0.0096 −0.0158 | 4.49 | 20.523 | 20 |
| 27 | Cr 46 | −0.0137 −0.0146 0.0000 | 5.41 | 23.270 | 20 |
| 28 | Se 55 | −0.0105 0.0058 0.0160 | 5.74 | 27.741 | 20 |
| 29 | Se 55 | −0.0078 0.0096 −0.0158 | 7.82 | 38.948 | 20 |
| 30 | Se 55 | −0.0137 −0.0146 0.0000 | 6.75 | 32.289 | 20 |
| 31 | Se 58 | −0.0105 0.0058 0.0160 | 6.70 | 31.707 | 20 |
| 32 | Se 58 | −0.0078 0.0096 −0.0158 | 6.47 | 29.093 | 20 |
| 33 | Se 58 | −0.0137 −0.0146 0.0000 | 7.34 | 33.235 | 20 |
| 34 | O 1 | 0.0105 −0.0058 −0.0160 | 4.77 | 21.791 | 20 |
| 35 | O 1 | 0.0078 −0.0096 0.0158 | 2.89 | 12.746 | 20 |
| 36 | O 1 | 0.0137 0.0146 −0.0000 | 1.79 | 6.736 | 20 |
| 37 | O 7 | 0.0105 −0.0058 −0.0160 | 2.50 | 10.043 | 20 |
| 38 | O 7 | 0.0078 −0.0096 0.0158 | 3.06 | 10.277 | 20 |
| 39 | O 7 | 0.0137 0.0146 −0.0000 | 4.83 | 24.119 | 20 |
| 40 | O 13 | 0.0105 −0.0058 −0.0160 | 5.19 | 23.263 | 20 |
| 41 | O 13 | 0.0078 −0.0096 0.0158 | 2.90 | 12.033 | 20 |
| 42 | O 13 | 0.0137 0.0146 −0.0000 | 2.22 | 8.589 | 20 |
| 43 | O 19 | 0.0105 −0.0058 −0.0160 | 1.81 | 6.676 | 20 |
| 44 | O 19 | 0.0078 −0.0096 0.0158 | 7.05 | 33.173 | 20 |
| 45 | O 19 | 0.0137 0.0146 −0.0000 | 2.23 | 11.944 | 20 |
| 46 | O 22 | 0.0105 −0.0058 −0.0160 | 3.52 | 16.892 | 20 |
| 47 | O 22 | 0.0078 −0.0096 0.0158 | 3.68 | 15.458 | 20 |
| 48 | O 22 | 0.0137 0.0146 −0.0000 | 4.46 | 19.559 | 20 |
| 49 | O 25 | 0.0105 −0.0058 −0.0160 | 3.05 | 12.200 | 20 |
| 50 | O 25 | 0.0078 −0.0096 0.0158 | 3.68 | 15.231 | 20 |
| 51 | O 25 | 0.0137 0.0146 −0.0000 | 3.61 | 16.015 | 20 |
| 52 | O 28 | 0.0105 −0.0058 −0.0160 | 2.49 | 10.484 | 20 |
| 53 | O 28 | 0.0078 −0.0096 0.0158 | 2.57 | 9.083 | 20 |
| 54 | O 28 | 0.0137 0.0146 −0.0000 | 5.60 | 25.626 | 20 |
| 55 | Cr 43 | 0.0105 −0.0058 −0.0160 | 4.83 | 22.758 | 20 |
| 56 | Cr 43 | 0.0078 −0.0096 0.0158 | 5.01 | 22.730 | 20 |
| 57 | Cr 43 | 0.0137 0.0146 −0.0000 | 4.74 | 22.080 | 20 |
| 58 | Cr 46 | 0.0105 −0.0058 −0.0160 | 4.59 | 21.287 | 20 |
| 59 | Cr 46 | 0.0078 −0.0096 0.0158 | 4.66 | 20.149 | 20 |
| 60 | Cr 46 | 0.0137 0.0146 −0.0000 | 4.97 | 23.726 | 20 |
| 61 | Se 55 | 0.0105 −0.0058 −0.0160 | 5.86 | 25.378 | 20 |
| 62 | Se 55 | 0.0078 −0.0096 0.0158 | 7.98 | 35.211 | 20 |
| 63 | Se 55 | 0.0137 0.0146 −0.0000 | 7.62 | 34.715 | 20 |
| 64 | Se 58 | 0.0105 −0.0058 −0.0160 | 6.40 | 28.908 | 20 |
| 65 | Se 58 | 0.0078 −0.0096 0.0158 | 6.35 | 30.083 | 20 |
| 66 | Se 58 | 0.0137 0.0146 −0.0000 | 7.43 | 35.760 | 20 |

## The run that the report quotes

```
DAV:  14    -0.711724379489E+03    0.24855E-02   -0.25884E-02 19552   0.120E+00    0.363E-01
DAV:  15    -0.711726021873E+03   -0.16424E-02   -0.10059E-02 19984   0.409E-01    0.244E-01
DAV:  16    -0.711726194953E+03   -0.17308E-03   -0.16742E-03 20104   0.338E-01    0.704E-02
DAV:  17    -0.711726396942E+03   -0.20199E-03   -0.69423E-04 20080   0.114E-01    0.548E-02
DAV:  18    -0.711726421505E+03   -0.24563E-04   -0.10804E-04 17376   0.511E-02    0.331E-02
DAV:  19    -0.711726417310E+03    0.41950E-05   -0.68435E-05 17312   0.386E-02    0.158E-02
DAV:  20    -0.711726416069E+03    0.12418E-05   -0.16392E-05 11816   0.225E-02
   1 F= -.71172642E+03 E0= -.71172642E+03  d E =-.566621E-15  mag=    35.9997
```

```
  FREE ENERGIE OF THE ION-ELECTRON SYSTEM (eV)
  ---------------------------------------------------
  free  energy   TOTEN  =      -711.72641607 eV

  energy  without entropy=     -711.72641607  energy(sigma->0) =     -711.72641607
 POSITION                                       TOTAL-FORCE (eV/Angst)
 -----------------------------------------------------------------------------------
     -9.12449      0.75110     -1.90207        -0.011211      0.007695     -0.074414
     -4.06449      0.74479     -1.90948         0.012287     -0.003758      0.005955
    -10.55540     -3.70840      5.46959         0.008506     -0.002719      0.004988
     -4.62458      3.72731     -5.44735        -0.009605      0.003881     -0.005930
    -11.11548     -0.72589      1.93172        -0.005219      0.000929     -0.006975
     -6.05549     -0.73219      1.92431         0.001744     -0.005118      0.000003
     -7.07815      3.63043     -4.05972        -0.016499      0.025013     -0.019957
     -8.72051     -3.49457     -4.06281        -0.004158      0.026471     -0.015227
     -8.50906     -0.82907      3.31194         0.001631      0.030161     -0.010658
     -6.67092      0.84797     -3.28970        -0.111453     -0.050545     -0.049989
     -6.45946      3.51348      4.08505         0.005122     -0.029209      0.014394
     -8.10183     -3.61152      4.08196         0.006480     -0.030130      0.008291
     -4.91302      2.32320     -0.01619         0.004936     -0.000333      0.003415
     -6.55539     -4.80180     -0.01928         0.000290      0.000321      0.008884
     -9.97301      2.32951     -0.00878        -0.009199      0.003873      0.006421
     -5.20697     -2.31060      0.03102         0.001453      0.000067      0.014689
     -8.62459      4.82070      0.04152        -0.004254      0.003150      0.001589
    -10.26696     -2.30430      0.03844        -0.002437      0.001339      0.006345
     -8.88263      1.34008     -4.55129        -0.162514      0.409693     -0.358531
     -3.82264      1.33378     -4.55871         0.019202      0.025181      0.001215
    -10.31354     -3.11941      2.82037         0.019915      0.022668      0.004036
     -3.48815     -0.36802      0.71282        -0.001988     -0.027010     -0.000556
    -13.60814     -0.35542      0.72764         0.004813     -0.006289     -0.014350
     -8.54814     -0.36172      0.72023         0.006223     -0.015518     -0.007101
     -6.35807      1.66675     -6.14203        -0.017392      0.014415      0.001581
     -6.14662      4.33226      1.23272        -0.006548      0.011947     -0.001290
     -7.78898     -2.79274      1.22963         0.001169      0.001220      0.005924
     -6.28932      5.16337     -1.39838        -0.001595      0.011105     -0.011596
     -7.93168     -1.96163     -1.40147        -0.010049      0.003056     -0.012197
     -7.72023      0.70387      5.97328         0.000011      0.009786     -0.009114
     -7.39099      2.81165     -1.20739         0.004603      0.000160      0.001550
     -9.03336     -4.31335     -1.21048         0.007034     -0.023441      0.005646
     -8.82191     -1.64785      6.16427        -0.001546     -0.001253      0.003128
     -6.63183      0.38063     -0.69799         0.000209      0.008925      0.031223
     -1.57184      0.37433     -0.70540        -0.007289      0.006554      0.017364
    -11.69182      0.38693     -0.69057        -0.012000      0.010917      0.017016
     -4.86643      3.13832     -2.79812        -0.019436     -0.016052     -0.009134
    -11.35734     -1.31488      4.58095        -0.017504     -0.028261     -0.000516
     -6.29735     -1.32118      4.57354        -0.012434     -0.031022     -0.011980
     -7.45975     -0.68497     -5.95104        -0.012468     -0.002829      0.009827
     -7.24829      1.98054      1.42371         0.004884     -0.007324      0.016212
     -8.89066     -5.14446      1.42062         0.014192     -0.006978      0.018775
     -1.91919     -1.27875      0.18932         0.018821      0.000171     -0.007757
    -12.03917     -1.26614      0.20415         0.015745     -0.001547     -0.004802
     -6.97918     -1.27245      0.19673         0.001277      0.016408     -0.028775
     -5.78204      1.70949     -1.75850        -0.021564     -0.010834     -0.018953
     -7.42441     -5.41551     -1.76158         0.005429      0.010080     -0.011334
    -10.84204      1.71579     -1.75108         0.037845     -0.014723      0.008176
     -4.33794     -1.69689      1.77333         0.013073      0.072076     -0.051566
     -7.75556      5.43441      1.78383        -0.005888     -0.008950      0.008004
     -9.39793     -1.69059      1.78074        -0.013684     -0.001322     -0.001420
     -8.20079      1.29135     -0.17449        -0.009780     -0.013151     -0.032365
     -3.14080      1.28505     -0.18191        -0.015101      0.009056     -0.007070
    -13.26079      1.29765     -0.16708        -0.008329     -0.007973     -0.002630
     -8.28234      0.28720     -3.41540         0.286658     -0.410700      0.578220
     -8.06312      2.94315      3.97510        -0.029271      0.005372     -0.004702
     -9.70549     -4.18185      3.97202        -0.029032      0.004802     -0.005073
     -7.83388      4.47914     -1.47278         0.010131     -0.005081      0.008927
     -9.47624     -2.64586     -1.47587         0.021377      0.022314     -0.000439
     -4.41625     -2.65216     -1.48328         0.006532     -0.003961     -0.001111
     -5.47449      4.20076     -3.94977         0.035245     -0.010607      0.013505
     -7.11686     -2.92424     -3.95286         0.019857      0.008252      0.011800
     -6.90540     -0.25874      3.42189         0.015550      0.009140      0.005145
    -10.76372      2.67106      1.50552         0.023727     -0.006297     -0.002943
     -5.70373      2.66476      1.49811        -0.008721     -0.004237     -0.007715
     -7.34610     -4.46024      1.49502        -0.037802     -0.009026     -0.034075
 -----------------------------------------------------------------------------------
    total drift:                               -0.000163      0.000023      0.000008
```

## Frequencies at the wave vectors that the supercell holds, in THz

(0.333, −0.333, 0.333): 2.28 2.78 3.06 3.37 3.42 4.02 4.35 4.61 4.88 5.15 5.20 5.36 5.61 5.76 5.87 5.96 6.30 6.48 6.89 6.95 7.04 7.37 7.84 8.20 8.23 8.86 9.20 9.34 9.60 9.99 10.27 10.45 10.65 10.89 11.30 11.84 11.88 12.15 12.64 12.73 12.95 13.12 14.24 14.33 14.92 14.99 15.55 15.61 15.93 16.04 16.71 17.56 17.73 18.11 18.68 20.25 20.68 21.54 21.79 22.10 22.43 23.50 24.49 24.74 25.07 25.46

Further known sources of error: the phonons' missing dipole–dipole term.
